# Ordering by a cluster expansion and Monte Carlo: NaTi3Al3Br4Cl18

DFT here is VASP in r²SCAN+rVV10.

## The cells

The lattice of NaTi3Al3Br4Cl18 (F1), in its primitive cell (Å, degrees and fractional coordinates), with the shared sites' fillings Cl 0.818, Br 0.182
P1; a 6.492, b 9.353, c 14.503, α 94.6, β 95.7, γ 92.4
Na 0.268 0.399 0.987
Al 0.402 0.067 0.895
Al 0.162 0.995 0.119
Al 0.825 0.643 0.106
Ti 0.063 0.891 0.499
Ti 0.524 0.373 0.369
Ti 0.464 0.468 0.707
Cl/Br 0.110 0.217 0.114
Cl/Br 0.930 0.979 0.623
Cl/Br 0.019 0.589 0.221
Cl/Br 0.709 0.307 0.492
Cl/Br 0.385 0.975 0.503
Cl/Br 0.497 0.600 0.111
Cl/Br 0.276 0.898 0.987
Cl/Br 0.354 0.572 0.836
Cl/Br 0.921 0.570 0.973
Cl/Br 0.206 0.350 0.624
Cl/Br 0.603 0.212 0.988
Cl/Br 0.703 0.321 0.746
Cl/Br 0.537 0.607 0.371
Cl/Br 0.058 0.656 0.496
Cl/Br 0.542 0.939 0.794
Cl/Br 0.653 0.278 0.245
Cl/Br 0.202 0.296 0.370
Cl/Br 0.592 0.637 0.631
Cl/Br 0.876 0.954 0.375
Cl/Br 0.348 0.932 0.234
Cl/Br 0.135 0.177 0.847
Cl/Br 0.838 0.891 0.107

The last line of VASP's OSZICAR on the fine mesh, in eV for the primitive cell
F1-1, 58 atoms: 1 F= -.54930076E+03 E0= -.54930076E+03  d E =-.121136E-11
F1-216, 58 atoms: 1 F= -.54926348E+03 E0= -.54926348E+03  d E =-.250540E-31
O3, 29 atoms: 1 F= -.27462986E+03 E0= -.27462986E+03  d E =-.840121E-50
O4, 29 atoms: 1 F= -.27462978E+03 E0= -.27462978E+03  d E =-.593013E-19
O5, 29 atoms: 1 F= -.27462743E+03 E0= -.27462743E+03  d E =-.164762E-26
F1-383, 58 atoms: 1 F= -.54924512E+03 E0= -.54924512E+03  d E =-.111267E-10
F1-533, 58 atoms: 1 F= -.54923953E+03 E0= -.54923953E+03  d E =-.286628E-12
O8, 29 atoms: 1 F= -.27461740E+03 E0= -.27461740E+03  d E =-.649112E-13
O9, 29 atoms: 1 F= -.27460675E+03 E0= -.27460675E+03  d E =-.659892E-13
F1-804, 58 atoms: 1 F= -.54920853E+03 E0= -.54920853E+03  d E =-.133477E-39
F1-1070, 58 atoms: 1 F= -.54920444E+03 E0= -.54920444E+03  d E =-.259706E-54
O12, 29 atoms: 1 F= -.27460162E+03 E0= -.27460162E+03  d E =-.663834E-48
O13, 29 atoms: 1 F= -.27456099E+03 E0= -.27456099E+03  d E =-.643435E-58
O14, 29 atoms: 1 F= -.27455794E+03 E0= -.27455794E+03  d E =-.606095E-59
O15, 29 atoms: 1 F= -.27455668E+03 E0= -.27455668E+03  d E =-.155923E-15
O16, 29 atoms: 1 F= -.27455050E+03 E0= -.27455050E+03  d E =-.301715E-20
O17, 29 atoms: 1 F= -.27454645E+03 E0= -.27454645E+03  d E =-.202003E-14
O18, 29 atoms: 1 F= -.27452458E+03 E0= -.27452458E+03  d E =-.760265E-12
O19, 29 atoms: 1 F= -.27451064E+03 E0= -.27451064E+03  d E =-.426875E-21
O20, 29 atoms: 1 F= -.27449632E+03 E0= -.27449632E+03  d E =-.136533E-18
O21, 29 atoms: 1 F= -.27449105E+03 E0= -.27449105E+03  d E =-.188565E-40
F1-SQS, 58 atoms: 1 F= -.54889087E+03 E0= -.54889087E+03  d E =-.257096E-16

Orderings in DFT, in meV per atom from the lowest. Those without an earlier name are named O with their rank
| Ordering | Atoms | Space group | Volume (Å³/atom) | Gap in r²SCAN+rVV10 (eV) | DFT | Predicted with it left out |
| --- | --- | --- | --- | --- | --- | --- |
| F1-1 | 58 | P1 | 30.00 | 2.806 | 0.00 | 0.03 |
| F1-216 | 58 | P1 | 30.02 | 2.889 | 0.64 | 0.69 |
| O3 | 29 | P1 | 29.89 | 3.128 | 0.71 | 0.77 |
| O4 | 29 | P1 | 29.90 | 2.948 | 0.71 | 0.74 |
| O5 | 29 | P1 | 29.97 | 2.999 | 0.79 | 0.58 |
| F1-383 | 58 | P1 | 30.07 | 2.941 | 0.96 | 1.02 |
| F1-533 | 58 | P1 | 30.03 | 2.961 | 1.06 | 0.95 |
| O8 | 29 | P1 | 29.95 | 2.946 | 1.14 | 0.95 |
| O9 | 29 | P1 | 30.03 | 2.942 | 1.50 | 1.33 |
| F1-804 | 58 | P1 | 30.13 | 2.914 | 1.59 | 1.81 |
| F1-1070 | 58 | P1 | 30.10 | 2.994 | 1.66 | 1.93 |
| O12 | 29 | P1 | 29.98 | 2.900 | 1.68 | 1.76 |
| O13 | 29 | P1 | 29.98 | 2.926 | 3.08 | 2.87 |
| O14 | 29 | P1 | 30.08 | 2.922 | 3.19 | 3.07 |
| O15 | 29 | P1 | 30.01 | 2.924 | 3.23 | 3.17 |
| O16 | 29 | P1 | 29.97 | 3.124 | 3.44 | 3.30 |
| O17 | 29 | P1 | 30.00 | 2.657 | 3.58 | 3.79 |
| O18 | 29 | P1 | 29.91 | 2.935 | 4.34 | 3.76 |
| O19 | 29 | P1 | 30.08 | 2.989 | 4.82 | 5.57 |
| O20 | 29 | P1 | 29.96 | 2.934 | 5.31 | 4.98 |
| O21 | 29 | P1 | 30.05 | 2.835 | 5.49 | 5.61 |
| F1-SQS | 58 | P1 | 30.21 | 2.782 | 7.07 | 6.82 |

## The lowest new orderings as DFT relaxed them

O3: a 6.496, b 9.262, c 14.557, α 95.0, β 96.0, γ 92.3
Na 0.255 0.397 0.986
Al 0.416 0.063 0.904
Al 0.153 0.995 0.118
Al 0.816 0.642 0.100
Ti 0.064 0.894 0.499
Ti 0.524 0.373 0.364
Ti 0.451 0.465 0.710
Cl 0.105 0.218 0.112
Cl 0.934 0.977 0.624
Cl 0.011 0.588 0.214
Cl 0.711 0.316 0.488
Br 0.404 0.984 0.508
Cl 0.493 0.601 0.104
Cl 0.269 0.898 0.989
Cl 0.339 0.567 0.837
Cl 0.912 0.570 0.969
Cl 0.196 0.352 0.621
Cl 0.595 0.216 0.000
Br 0.700 0.302 0.749
Br 0.534 0.623 0.362
Cl 0.061 0.659 0.493
Cl 0.583 0.931 0.817
Cl 0.651 0.274 0.243
Cl 0.204 0.297 0.367
Br 0.598 0.646 0.635
Cl 0.884 0.960 0.377
Cl 0.336 0.933 0.232
Cl 0.158 0.169 0.844
Cl 0.832 0.892 0.105
Energy 0.71 meV per atom.

O4: a 6.509, b 9.304, c 14.482, α 95.0, β 96.4, γ 92.3
Na 0.258 0.398 0.989
Al 0.405 0.067 0.899
Al 0.155 0.994 0.117
Al 0.820 0.642 0.101
Ti 0.064 0.898 0.501
Ti 0.525 0.378 0.364
Ti 0.461 0.460 0.714
Cl 0.104 0.215 0.112
Cl 0.931 0.981 0.625
Cl 0.016 0.590 0.216
Cl 0.711 0.317 0.488
Br 0.403 0.987 0.509
Cl 0.498 0.602 0.107
Cl 0.269 0.898 0.986
Cl 0.352 0.565 0.841
Cl 0.914 0.566 0.970
Cl 0.203 0.348 0.625
Cl 0.594 0.214 0.996
Cl 0.692 0.307 0.751
Cl 0.534 0.611 0.364
Br 0.062 0.648 0.494
Cl 0.557 0.939 0.806
Cl 0.650 0.280 0.242
Cl 0.207 0.300 0.366
Br 0.607 0.639 0.638
Br 0.871 0.963 0.368
Cl 0.342 0.932 0.230
Cl 0.143 0.176 0.846
Cl 0.835 0.890 0.102
Energy 0.71 meV per atom.

O5: a 6.504, b 9.276, c 14.531, α 94.3, β 95.5, γ 92.3
Na 0.266 0.405 0.991
Al 0.400 0.073 0.899
Al 0.159 0.996 0.118
Al 0.824 0.644 0.103
Ti 0.069 0.878 0.496
Ti 0.517 0.373 0.363
Ti 0.473 0.476 0.714
Cl 0.108 0.218 0.113
Br 0.937 0.969 0.631
Cl 0.017 0.589 0.216
Br 0.708 0.303 0.494
Cl 0.387 0.960 0.497
Cl 0.502 0.604 0.108
Cl 0.279 0.901 0.989
Cl 0.356 0.577 0.840
Cl 0.920 0.571 0.972
Br 0.208 0.340 0.628
Cl 0.598 0.217 0.991
Cl 0.717 0.335 0.756
Cl 0.531 0.608 0.365
Cl 0.058 0.643 0.491
Cl 0.539 0.950 0.798
Cl 0.647 0.279 0.241
Cl 0.198 0.295 0.364
Cl 0.587 0.645 0.635
Br 0.869 0.949 0.368
Cl 0.342 0.931 0.231
Cl 0.132 0.183 0.855
Cl 0.839 0.892 0.103
Energy 0.79 meV per atom.

O8: a 6.491, b 9.292, c 14.540, α 94.9, β 95.4, γ 92.7
Na 0.265 0.397 0.985
Al 0.418 0.064 0.900
Al 0.158 0.994 0.117
Al 0.821 0.641 0.101
Ti 0.063 0.900 0.504
Ti 0.519 0.371 0.365
Ti 0.458 0.469 0.708
Cl 0.110 0.216 0.111
Cl 0.924 0.986 0.626
Cl 0.011 0.589 0.216
Cl 0.702 0.314 0.489
Cl 0.383 0.982 0.510
Cl 0.497 0.600 0.104
Cl 0.275 0.897 0.987
Cl 0.339 0.569 0.834
Cl 0.921 0.567 0.971
Cl 0.211 0.344 0.622
Cl 0.602 0.213 0.997
Br 0.717 0.319 0.751
Br 0.527 0.620 0.364
Br 0.054 0.650 0.501
Cl 0.575 0.935 0.809
Cl 0.650 0.276 0.244
Cl 0.199 0.293 0.367
Cl 0.583 0.641 0.635
Br 0.870 0.961 0.372
Cl 0.340 0.932 0.230
Cl 0.159 0.171 0.845
Cl 0.836 0.890 0.103
Energy 1.14 meV per atom.

O9: a 6.506, b 9.334, c 14.481, α 94.6, β 95.8, γ 92.5
Na 0.262 0.398 0.988
Al 0.403 0.069 0.896
Al 0.158 0.993 0.115
Al 0.822 0.642 0.100
Ti 0.066 0.896 0.505
Ti 0.518 0.369 0.364
Ti 0.471 0.469 0.713
Cl 0.106 0.214 0.111
Cl 0.929 0.987 0.626
Cl 0.013 0.587 0.214
Br 0.714 0.305 0.496
Cl 0.386 0.976 0.509
Cl 0.499 0.602 0.103
Cl 0.274 0.899 0.985
Cl 0.350 0.570 0.837
Cl 0.920 0.569 0.969
Cl 0.223 0.343 0.628
Cl 0.597 0.214 0.992
Cl 0.712 0.329 0.756
Br 0.528 0.617 0.365
Br 0.058 0.648 0.505
Cl 0.547 0.945 0.798
Cl 0.647 0.276 0.241
Cl 0.199 0.291 0.366
Cl 0.594 0.641 0.639
Br 0.874 0.954 0.370
Cl 0.342 0.930 0.229
Cl 0.140 0.179 0.848
Cl 0.837 0.889 0.102
Energy 1.50 meV per atom.

O12: a 6.503, b 9.314, c 14.494, α 94.3, β 96.1, γ 92.3
Na 0.259 0.399 0.994
Al 0.398 0.073 0.899
Al 0.158 0.993 0.120
Al 0.821 0.643 0.105
Ti 0.063 0.890 0.496
Ti 0.526 0.371 0.365
Ti 0.469 0.469 0.704
Cl 0.106 0.214 0.116
Br 0.934 0.980 0.631
Cl 0.015 0.588 0.220
Cl 0.712 0.311 0.489
Br 0.404 0.973 0.500
Cl 0.498 0.603 0.109
Cl 0.275 0.902 0.989
Br 0.334 0.581 0.833
Cl 0.916 0.569 0.974
Cl 0.225 0.337 0.621
Cl 0.596 0.216 0.993
Cl 0.715 0.333 0.752
Cl 0.532 0.603 0.363
Br 0.055 0.641 0.492
Cl 0.537 0.951 0.799
Cl 0.652 0.275 0.243
Cl 0.208 0.292 0.367
Cl 0.589 0.639 0.628
Cl 0.878 0.956 0.373
Cl 0.343 0.928 0.233
Cl 0.130 0.182 0.854
Cl 0.837 0.890 0.106
Energy 1.68 meV per atom.

O13: a 6.486, b 9.294, c 14.575, α 94.8, β 96.0, γ 92.6
Na 0.259 0.396 0.985
Al 0.413 0.063 0.902
Al 0.153 0.994 0.116
Al 0.818 0.640 0.101
Ti 0.073 0.894 0.503
Ti 0.524 0.381 0.365
Ti 0.450 0.465 0.709
Cl 0.103 0.215 0.109
Cl 0.941 0.973 0.628
Cl 0.012 0.588 0.215
Cl 0.705 0.316 0.488
Cl 0.391 0.981 0.509
Cl 0.495 0.597 0.105
Cl 0.266 0.896 0.986
Cl 0.338 0.567 0.835
Cl 0.914 0.566 0.970
Cl 0.195 0.351 0.620
Cl 0.595 0.213 0.999
Br 0.700 0.306 0.749
Cl 0.540 0.615 0.366
Cl 0.066 0.659 0.493
Cl 0.575 0.933 0.813
Cl 0.650 0.285 0.244
Cl 0.202 0.305 0.366
Br 0.595 0.647 0.633
Br 0.873 0.966 0.375
Br 0.352 0.931 0.238
Cl 0.155 0.171 0.844
Cl 0.832 0.888 0.102
Energy 3.08 meV per atom.

O14: a 6.510, b 9.302, c 14.531, α 94.4, β 95.6, γ 92.1
Na 0.265 0.402 0.989
Al 0.398 0.070 0.897
Al 0.157 0.994 0.116
Al 0.825 0.642 0.101
Ti 0.066 0.886 0.497
Ti 0.529 0.377 0.366
Ti 0.471 0.473 0.713
Cl 0.104 0.215 0.110
Br 0.928 0.972 0.631
Cl 0.019 0.587 0.214
Cl 0.703 0.308 0.490
Cl 0.383 0.971 0.502
Cl 0.504 0.599 0.106
Cl 0.275 0.899 0.986
Cl 0.365 0.575 0.841
Cl 0.921 0.570 0.970
Br 0.197 0.346 0.627
Cl 0.596 0.212 0.990
Cl 0.707 0.324 0.751
Cl 0.543 0.611 0.368
Cl 0.062 0.652 0.491
Cl 0.534 0.946 0.796
Cl 0.653 0.282 0.243
Br 0.188 0.298 0.366
Cl 0.592 0.639 0.634
Cl 0.877 0.953 0.377
Br 0.354 0.928 0.239
Cl 0.132 0.182 0.853
Cl 0.838 0.890 0.102
Energy 3.19 meV per atom.

O15: a 6.533, b 9.293, c 14.461, α 94.4, β 95.5, γ 92.3
Na 0.251 0.406 0.990
Al 0.388 0.070 0.895
Al 0.160 0.994 0.120
Al 0.822 0.646 0.099
Ti 0.066 0.884 0.499
Ti 0.529 0.367 0.368
Ti 0.463 0.468 0.709
Cl 0.118 0.217 0.118
Br 0.933 0.974 0.634
Cl 0.016 0.582 0.211
Cl 0.713 0.311 0.493
Br 0.404 0.971 0.504
Cl 0.501 0.605 0.104
Cl 0.270 0.900 0.987
Cl 0.354 0.569 0.837
Cl 0.917 0.581 0.966
Cl 0.209 0.348 0.626
Br 0.614 0.220 0.991
Cl 0.702 0.323 0.747
Br 0.538 0.616 0.364
Cl 0.059 0.650 0.494
Cl 0.512 0.943 0.790
Cl 0.657 0.270 0.247
Cl 0.210 0.292 0.371
Cl 0.585 0.638 0.633
Cl 0.886 0.953 0.377
Cl 0.344 0.927 0.232
Cl 0.124 0.185 0.854
Cl 0.840 0.894 0.109
Energy 3.23 meV per atom.

O16: a 6.519, b 9.307, c 14.455, α 94.9, β 95.5, γ 91.8
Na 0.261 0.402 0.985
Al 0.404 0.069 0.897
Al 0.161 0.001 0.118
Al 0.816 0.638 0.101
Ti 0.061 0.887 0.502
Ti 0.524 0.368 0.365
Ti 0.471 0.471 0.712
Cl 0.119 0.224 0.113
Cl 0.931 0.971 0.628
Cl 0.011 0.586 0.215
Cl 0.705 0.308 0.490
Br 0.400 0.973 0.509
Cl 0.495 0.596 0.106
Cl 0.279 0.902 0.988
Cl 0.359 0.574 0.839
Cl 0.915 0.568 0.969
Br 0.199 0.345 0.623
Cl 0.597 0.217 0.989
Cl 0.706 0.321 0.750
Br 0.534 0.616 0.365
Cl 0.055 0.653 0.495
Cl 0.550 0.942 0.799
Cl 0.656 0.271 0.243
Cl 0.206 0.292 0.366
Cl 0.597 0.638 0.635
Cl 0.883 0.957 0.380
Cl 0.338 0.933 0.233
Cl 0.138 0.177 0.849
Br 0.816 0.902 0.105
Energy 3.44 meV per atom.

O17: a 6.526, b 9.271, c 14.524, α 95.1, β 95.6, γ 92.3
Na 0.265 0.402 0.985
Al 0.412 0.066 0.898
Al 0.157 0.996 0.116
Al 0.821 0.646 0.101
Ti 0.057 0.887 0.501
Ti 0.522 0.375 0.371
Ti 0.453 0.471 0.707
Cl 0.112 0.219 0.109
Cl 0.928 0.974 0.626
Br 0.023 0.591 0.225
Cl 0.707 0.315 0.494
Br 0.396 0.973 0.507
Cl 0.499 0.605 0.104
Cl 0.277 0.899 0.987
Cl 0.339 0.573 0.834
Cl 0.919 0.571 0.970
Cl 0.204 0.347 0.622
Cl 0.601 0.216 0.992
Br 0.711 0.319 0.750
Cl 0.532 0.609 0.369
Cl 0.049 0.651 0.497
Cl 0.564 0.936 0.805
Br 0.659 0.269 0.242
Cl 0.205 0.295 0.372
Cl 0.575 0.641 0.632
Cl 0.878 0.952 0.378
Cl 0.335 0.933 0.230
Cl 0.152 0.175 0.845
Cl 0.836 0.895 0.101
Energy 3.58 meV per atom.

O18: a 6.502, b 9.280, c 14.541, α 95.3, β 96.1, γ 92.6
Na 0.263 0.398 0.987
Al 0.420 0.070 0.895
Al 0.153 0.995 0.119
Al 0.819 0.641 0.108
Ti 0.063 0.886 0.503
Ti 0.523 0.378 0.366
Ti 0.452 0.471 0.705
Cl 0.108 0.217 0.112
Cl 0.934 0.969 0.628
Cl 0.014 0.592 0.222
Cl 0.708 0.320 0.489
Br 0.402 0.977 0.511
Cl 0.496 0.598 0.111
Br 0.267 0.884 0.980
Cl 0.333 0.569 0.832
Cl 0.914 0.564 0.977
Cl 0.206 0.344 0.618
Cl 0.602 0.216 0.995
Br 0.714 0.322 0.748
Cl 0.531 0.612 0.367
Cl 0.055 0.651 0.494
Cl 0.576 0.943 0.802
Cl 0.652 0.280 0.244
Cl 0.205 0.297 0.367
Cl 0.575 0.643 0.632
Br 0.870 0.959 0.374
Cl 0.340 0.935 0.233
Cl 0.161 0.180 0.841
Cl 0.832 0.890 0.109
Energy 4.34 meV per atom.

O19: a 6.512, b 9.300, c 14.545, α 94.8, β 95.6, γ 92.7
Na 0.257 0.392 0.977
Al 0.424 0.062 0.900
Al 0.159 1.000 0.117
Al 0.826 0.646 0.106
Ti 0.057 0.896 0.501
Ti 0.522 0.374 0.367
Ti 0.458 0.469 0.706
Cl 0.110 0.221 0.108
Cl 0.920 0.981 0.624
Cl 0.013 0.597 0.223
Cl 0.701 0.312 0.491
Cl 0.376 0.980 0.506
Br 0.481 0.600 0.111
Cl 0.275 0.900 0.988
Cl 0.331 0.568 0.830
Cl 0.923 0.570 0.975
Cl 0.216 0.340 0.620
Cl 0.600 0.215 0.996
Br 0.720 0.322 0.753
Cl 0.530 0.608 0.370
Br 0.052 0.646 0.498
Cl 0.590 0.931 0.814
Cl 0.656 0.282 0.246
Cl 0.203 0.294 0.365
Cl 0.580 0.641 0.633
Br 0.863 0.958 0.370
Cl 0.340 0.942 0.231
Cl 0.167 0.165 0.839
Cl 0.840 0.894 0.104
Energy 4.82 meV per atom.

O20: a 6.496, b 9.322, c 14.473, α 93.9, β 96.0, γ 92.1
Na 0.257 0.406 0.987
Al 0.401 0.075 0.901
Al 0.160 0.001 0.122
Al 0.814 0.639 0.104
Ti 0.071 0.891 0.494
Ti 0.528 0.367 0.367
Ti 0.465 0.468 0.708
Cl 0.120 0.224 0.116
Br 0.941 0.981 0.628
Cl 0.012 0.586 0.218
Cl 0.711 0.307 0.492
Cl 0.391 0.968 0.496
Cl 0.492 0.595 0.109
Cl 0.274 0.906 0.991
Cl 0.340 0.570 0.831
Cl 0.911 0.573 0.972
Cl 0.222 0.340 0.624
Cl 0.596 0.221 0.992
Cl 0.711 0.331 0.754
Cl 0.536 0.600 0.364
Br 0.059 0.642 0.491
Br 0.554 0.941 0.796
Cl 0.657 0.271 0.246
Cl 0.209 0.290 0.369
Cl 0.587 0.636 0.630
Cl 0.879 0.957 0.373
Cl 0.341 0.930 0.235
Cl 0.134 0.184 0.852
Br 0.813 0.903 0.107
Energy 5.31 meV per atom.

O21: a 6.520, b 9.294, c 14.526, α 95.2, β 95.6, γ 92.2
Na 0.258 0.403 0.991
Al 0.417 0.066 0.902
Al 0.160 0.996 0.119
Al 0.820 0.646 0.099
Ti 0.058 0.889 0.495
Ti 0.526 0.373 0.367
Ti 0.451 0.464 0.711
Cl 0.108 0.217 0.114
Cl 0.923 0.975 0.618
Br 0.025 0.585 0.221
Cl 0.712 0.311 0.488
Br 0.396 0.979 0.505
Cl 0.499 0.606 0.106
Cl 0.284 0.899 0.991
Cl 0.347 0.570 0.839
Cl 0.914 0.571 0.967
Cl 0.194 0.357 0.622
Cl 0.595 0.221 0.997
Cl 0.677 0.308 0.746
Cl 0.538 0.607 0.367
Cl 0.057 0.655 0.490
Cl 0.582 0.937 0.814
Cl 0.649 0.275 0.243
Cl 0.208 0.296 0.370
Br 0.599 0.643 0.635
Cl 0.879 0.954 0.372
Cl 0.340 0.935 0.234
Br 0.131 0.171 0.841
Cl 0.839 0.894 0.103
Energy 5.49 meV per atom.

## Every temperature

Canonical Monte Carlo (mchammer), cooling 16 boxes of 6×4×4 cells with 2112 shared sites, for about 64 kept sweeps at each temperature. Energies are from the lowest ordering in DFT, and ± is the standard error over the boxes. Vibrations are left out. The random limit has 6.36 meV per atom (its height over that ordering's fitted energy varies by ± 0.17 over refits), and an entropy of 0.3597 k per atom, from which the rest is integrated. Its error grows on cooling, and can take it below zero
| T (K) | Energy (meV/atom) | Heat capacity (k per shared site) | Entropy (k/atom) | Free energy (meV/atom) |
| --- | --- | --- | --- | --- |
| 40000 | 6.38 ± 0.01 | 0.000 ± 0.000 | 0.3597 | −1233.46 |
| 16000 | 6.32 ± 0.01 | 0.000 ± 0.000 | 0.3597 | −489.58 |
| 9000 | 6.21 ± 0.01 | 0.000 ± 0.000 | 0.3596 | −272.65 |
| 6000 | 6.08 ± 0.01 | 0.001 ± 0.000 | 0.3593 | −179.72 |
| 4000 | 5.92 ± 0.01 | 0.002 ± 0.000 | 0.3590 | −117.81 |
| 3000 | 5.74 ± 0.01 | 0.004 ± 0.000 | 0.3583 | −86.90 |
| 2400 | 5.54 ± 0.01 | 0.005 ± 0.000 | 0.3575 | −68.39 |
| 2000 | 5.39 ± 0.01 | 0.008 ± 0.000 | 0.3567 | −56.09 |
| 1700 | 5.20 ± 0.01 | 0.010 ± 0.000 | 0.3555 | −46.88 |
| 1450 | 5.00 ± 0.01 | 0.015 ± 0.001 | 0.3540 | −39.23 |
| 1200 | 4.73 ± 0.01 | 0.018 ± 0.001 | 0.3517 | −31.63 |
| 1050 | 4.51 ± 0.01 | 0.024 ± 0.001 | 0.3494 | −27.10 |
| 900 | 4.22 ± 0.01 | 0.030 ± 0.001 | 0.3458 | −22.60 |
| 780 | 3.96 ± 0.01 | 0.036 ± 0.002 | 0.3422 | −19.04 |
| 680 | 3.66 ± 0.01 | 0.048 ± 0.002 | 0.3374 | −16.11 |
| 600 | 3.37 ± 0.01 | 0.055 ± 0.003 | 0.3322 | −13.81 |
| 520 | 3.04 ± 0.01 | 0.071 ± 0.003 | 0.3254 | −11.54 |
| 450 | 2.70 ± 0.00 | 0.086 ± 0.004 | 0.3172 | −9.60 |
| 390 | 2.37 ± 0.01 | 0.092 ± 0.004 | 0.3079 | −7.98 |
| 340 | 2.06 ± 0.01 | 0.094 ± 0.005 | 0.2982 | −6.67 |
| 300 | 1.80 ± 0.01 | 0.096 ± 0.003 | 0.2886 | −5.66 |
| 260 | 1.53 ± 0.00 | 0.108 ± 0.004 | 0.2774 | −4.68 |
| 225 | 1.31 ± 0.00 | 0.100 ± 0.004 | 0.2666 | −3.86 |
| 195 | 1.10 ± 0.00 | 0.098 ± 0.004 | 0.2553 | −3.19 |
| 170 | 0.94 ± 0.00 | 0.099 ± 0.004 | 0.2450 | −2.65 |
| 145 | 0.79 ± 0.00 | 0.095 ± 0.006 | 0.2336 | −2.13 |
| 125 | 0.67 ± 0.00 | 0.090 ± 0.004 | 0.2229 | −1.74 |
| 105 | 0.54 ± 0.00 | 0.095 ± 0.004 | 0.2102 | −1.36 |
| 90 | 0.44 ± 0.00 | 0.100 ± 0.003 | 0.1984 | −1.10 |
| 79 | 0.36 ± 0.00 | 0.109 ± 0.002 | 0.1877 | −0.91 |
| 75 | 0.34 ± 0.00 | 0.103 ± 0.002 | 0.1837 | −0.85 |
| 73 | 0.32 ± 0.00 | 0.108 ± 0.002 | 0.1813 | −0.82 |
| 70 | 0.30 ± 0.00 | 0.110 ± 0.002 | 0.1781 | −0.77 |
| 67 | 0.28 ± 0.00 | 0.107 ± 0.002 | 0.1743 | −0.73 |
| 64 | 0.26 ± 0.00 | 0.113 ± 0.002 | 0.1702 | −0.68 |
| 62 | 0.24 ± 0.00 | 0.106 ± 0.002 | 0.1679 | −0.65 |
| 58 | 0.22 ± 0.00 | 0.111 ± 0.002 | 0.1622 | −0.60 |
| 55 | 0.19 ± 0.00 | 0.104 ± 0.001 | 0.1577 | −0.55 |
| 52 | 0.17 ± 0.00 | 0.107 ± 0.002 | 0.1530 | −0.51 |
| 50 | 0.16 ± 0.00 | 0.110 ± 0.002 | 0.1495 | −0.49 |
| 49 | 0.15 ± 0.00 | 0.107 ± 0.002 | 0.1482 | −0.47 |
| 40 | 0.09 ± 0.00 | 0.102 ± 0.003 | 0.1315 | −0.37 |

Order of Cl/Br in those boxes. α is the Warren–Cowley parameter of a shell, with its number of neighbours: negative where unlike neighbours are commoner than by chance. The strongest wave's share of the occupations' variance, and the correlation beyond a quarter of the box along each axis (a root mean square), are near 0 without long-range order. Both leave out the order that comes from each element's preference for kinds of site, which the next table has, so they are also 0 in a crystal that is fully ordered in that way
| T (K) | α at 3.77 Å (11.2) | α at 4.49 Å (0.182) | Strongest wave | Far along a | Far along b | Far along c |
| --- | --- | --- | --- | --- | --- | --- |
| 40000 | 0.001 | 0.001 | 0.032 | 0.02 | 0.03 | 0.02 |
| 16000 | −0.001 | 0.002 | 0.032 | 0.03 | 0.03 | 0.03 |
| 9000 | 0.000 | 0.002 | 0.032 | 0.02 | 0.03 | 0.02 |
| 6000 | 0.001 | −0.008 | 0.032 | 0.03 | 0.02 | 0.02 |
| 4000 | 0.001 | 0.001 | 0.032 | 0.02 | 0.02 | 0.02 |
| 3000 | 0.001 | −0.011 | 0.032 | 0.03 | 0.03 | 0.03 |
| 2400 | 0.003 | −0.012 | 0.032 | 0.02 | 0.02 | 0.02 |
| 2000 | 0.003 | −0.001 | 0.032 | 0.02 | 0.03 | 0.03 |
| 1700 | 0.005 | −0.014 | 0.032 | 0.02 | 0.02 | 0.02 |
| 1450 | 0.006 | −0.008 | 0.031 | 0.02 | 0.02 | 0.03 |
| 1200 | 0.010 | 0.005 | 0.032 | 0.02 | 0.02 | 0.02 |
| 1050 | 0.012 | −0.020 | 0.032 | 0.03 | 0.02 | 0.03 |
| 900 | 0.014 | −0.004 | 0.031 | 0.03 | 0.03 | 0.03 |
| 780 | 0.019 | −0.013 | 0.032 | 0.02 | 0.03 | 0.03 |
| 680 | 0.023 | −0.013 | 0.031 | 0.02 | 0.03 | 0.02 |
| 600 | 0.029 | −0.014 | 0.031 | 0.02 | 0.03 | 0.03 |
| 520 | 0.037 | −0.025 | 0.031 | 0.03 | 0.02 | 0.03 |
| 450 | 0.043 | −0.034 | 0.031 | 0.02 | 0.03 | 0.03 |
| 390 | 0.052 | −0.028 | 0.030 | 0.02 | 0.03 | 0.03 |
| 340 | 0.060 | −0.048 | 0.030 | 0.03 | 0.03 | 0.02 |
| 300 | 0.065 | −0.051 | 0.029 | 0.02 | 0.03 | 0.03 |
| 260 | 0.073 | −0.077 | 0.029 | 0.03 | 0.03 | 0.03 |
| 225 | 0.077 | −0.093 | 0.029 | 0.02 | 0.03 | 0.03 |
| 195 | 0.083 | −0.128 | 0.028 | 0.03 | 0.03 | 0.03 |
| 170 | 0.087 | −0.172 | 0.027 | 0.03 | 0.03 | 0.03 |
| 145 | 0.090 | −0.215 | 0.026 | 0.02 | 0.02 | 0.02 |
| 125 | 0.093 | −0.252 | 0.025 | 0.02 | 0.02 | 0.02 |
| 105 | 0.096 | −0.317 | 0.024 | 0.02 | 0.02 | 0.02 |
| 90 | 0.099 | −0.374 | 0.023 | 0.02 | 0.02 | 0.02 |
| 79 | 0.101 | −0.428 | 0.022 | 0.02 | 0.02 | 0.02 |
| 75 | 0.102 | −0.444 | 0.022 | 0.02 | 0.02 | 0.02 |
| 73 | 0.102 | −0.456 | 0.021 | 0.02 | 0.02 | 0.02 |
| 70 | 0.103 | −0.470 | 0.021 | 0.02 | 0.02 | 0.02 |
| 67 | 0.103 | −0.485 | 0.021 | 0.02 | 0.02 | 0.02 |
| 64 | 0.104 | −0.500 | 0.020 | 0.02 | 0.02 | 0.02 |
| 62 | 0.104 | −0.509 | 0.020 | 0.02 | 0.02 | 0.02 |
| 58 | 0.105 | −0.529 | 0.020 | 0.02 | 0.02 | 0.02 |
| 55 | 0.106 | −0.548 | 0.019 | 0.02 | 0.02 | 0.02 |
| 52 | 0.107 | −0.561 | 0.019 | 0.02 | 0.02 | 0.02 |
| 50 | 0.108 | −0.571 | 0.019 | 0.02 | 0.02 | 0.02 |
| 49 | 0.107 | −0.576 | 0.018 | 0.02 | 0.02 | 0.02 |
| 40 | 0.111 | −0.618 | 0.017 | 0.02 | 0.02 | 0.02 |

The three sizes side by side, as 4×2×2 / 4×4×2 / 6×4×4 cells, with about 977 / 378 / 64 kept sweeps at each temperature. A larger box whose energy stays above a smaller one's may have fallen out of equilibrium, and its entropy is then too high
| T (K) | Energy (meV/atom) | Heat capacity (k per shared site) | Strongest wave of Cl/Br |
| --- | --- | --- | --- |
| 40000 | 6.38 / 6.39 / 6.38 | 0.00 / 0.00 / 0.00 | 0.15 / 0.09 / 0.03 |
| 16000 | 6.31 / 6.31 / 6.32 | 0.00 / 0.00 / 0.00 | 0.15 / 0.09 / 0.03 |
| 9000 | 6.20 / 6.20 / 6.21 | 0.00 / 0.00 / 0.00 | 0.15 / 0.09 / 0.03 |
| 6000 | 6.07 / 6.08 / 6.08 | 0.00 / 0.00 / 0.00 | 0.15 / 0.09 / 0.03 |
| 4000 | 5.91 / 5.89 / 5.92 | 0.00 / 0.00 / 0.00 | 0.16 / 0.09 / 0.03 |
| 3000 | 5.73 / 5.72 / 5.74 | 0.00 / 0.00 / 0.00 | 0.15 / 0.09 / 0.03 |
| 2400 | 5.56 / 5.55 / 5.54 | 0.01 / 0.01 / 0.01 | 0.15 / 0.09 / 0.03 |
| 2000 | 5.36 / 5.38 / 5.39 | 0.01 / 0.01 / 0.01 | 0.15 / 0.09 / 0.03 |
| 1700 | 5.18 / 5.20 / 5.20 | 0.01 / 0.01 / 0.01 | 0.15 / 0.09 / 0.03 |
| 1450 | 4.99 / 5.01 / 5.00 | 0.01 / 0.01 / 0.01 | 0.15 / 0.08 / 0.03 |
| 1200 | 4.72 / 4.72 / 4.73 | 0.02 / 0.02 / 0.02 | 0.15 / 0.09 / 0.03 |
| 1050 | 4.51 / 4.51 / 4.51 | 0.02 / 0.02 / 0.02 | 0.15 / 0.08 / 0.03 |
| 900 | 4.22 / 4.24 / 4.22 | 0.03 / 0.03 / 0.03 | 0.15 / 0.08 / 0.03 |
| 780 | 3.94 / 3.94 / 3.96 | 0.04 / 0.04 / 0.04 | 0.15 / 0.08 / 0.03 |
| 680 | 3.65 / 3.66 / 3.66 | 0.05 / 0.05 / 0.05 | 0.15 / 0.08 / 0.03 |
| 600 | 3.38 / 3.37 / 3.37 | 0.06 / 0.06 / 0.06 | 0.15 / 0.08 / 0.03 |
| 520 | 3.03 / 3.04 / 3.04 | 0.07 / 0.07 / 0.07 | 0.14 / 0.08 / 0.03 |
| 450 | 2.68 / 2.70 / 2.70 | 0.08 / 0.08 / 0.09 | 0.14 / 0.08 / 0.03 |
| 390 | 2.34 / 2.38 / 2.37 | 0.09 / 0.09 / 0.09 | 0.14 / 0.08 / 0.03 |
| 340 | 2.05 / 2.06 / 2.06 | 0.09 / 0.10 / 0.09 | 0.14 / 0.08 / 0.03 |
| 300 | 1.79 / 1.80 / 1.80 | 0.10 / 0.10 / 0.10 | 0.14 / 0.08 / 0.03 |
| 260 | 1.53 / 1.53 / 1.53 | 0.10 / 0.11 / 0.11 | 0.13 / 0.08 / 0.03 |
| 225 | 1.30 / 1.30 / 1.31 | 0.10 / 0.11 / 0.10 | 0.13 / 0.07 / 0.03 |
| 195 | 1.10 / 1.10 / 1.10 | 0.10 / 0.10 / 0.10 | 0.12 / 0.07 / 0.03 |
| 170 | 0.94 / 0.94 / 0.94 | 0.10 / 0.10 / 0.10 | 0.12 / 0.07 / 0.03 |
| 145 | 0.79 / 0.79 / 0.79 | 0.09 / 0.09 / 0.09 | 0.12 / 0.07 / 0.03 |
| 125 | 0.66 / 0.67 / 0.67 | 0.09 / 0.09 / 0.09 | 0.11 / 0.07 / 0.03 |
| 105 | 0.53 / 0.54 / 0.54 | 0.10 / 0.10 / 0.09 | 0.11 / 0.06 / 0.02 |
| 90 | 0.44 / 0.44 / 0.44 | 0.10 / 0.10 / 0.10 | 0.10 / 0.06 / 0.02 |
| 79 | 0.36 / 0.36 / 0.36 | 0.11 / 0.11 / 0.11 | 0.10 / 0.06 / 0.02 |
| 75 | 0.33 / 0.34 / 0.34 | 0.11 / 0.11 / 0.10 | 0.09 / 0.06 / 0.02 |
| 73 | 0.32 / 0.32 / 0.32 | 0.11 / 0.11 / 0.11 | 0.09 / 0.06 / 0.02 |
| 70 | 0.30 / 0.30 / 0.30 | 0.11 / 0.11 / 0.11 | 0.09 / 0.05 / 0.02 |
| 67 | 0.28 / 0.28 / 0.28 | 0.11 / 0.11 / 0.11 | 0.09 / 0.05 / 0.02 |
| 64 | 0.26 / 0.26 / 0.26 | 0.11 / 0.11 / 0.11 | 0.09 / 0.05 / 0.02 |
| 62 | 0.24 / 0.24 / 0.24 | 0.11 / 0.11 / 0.11 | 0.09 / 0.05 / 0.02 |
| 58 | 0.21 / 0.21 / 0.22 | 0.11 / 0.11 / 0.11 | 0.08 / 0.05 / 0.02 |
| 55 | 0.19 / 0.19 / 0.19 | 0.11 / 0.11 / 0.10 | 0.08 / 0.05 / 0.02 |
| 52 | 0.17 / 0.17 / 0.17 | 0.11 / 0.11 / 0.11 | 0.08 / 0.05 / 0.02 |
| 50 | 0.16 / 0.16 / 0.16 | 0.11 / 0.11 / 0.11 | 0.08 / 0.05 / 0.02 |
| 49 | 0.15 / 0.15 / 0.15 | 0.11 / 0.11 / 0.11 | 0.08 / 0.05 / 0.02 |
| 40 | 0.09 / 0.09 / 0.09 | 0.10 / 0.10 / 0.10 | 0.07 / 0.04 / 0.02 |
